# Phonons of S4 in DFT: TlPd2Cl5

Calculated with VASP (r²SCAN+rVV10) and phonopy.

## The displacements

| Run | Atom | Displacement (Å) | Energy above the undisplaced cell (meV) | Restoring force over displacement (eV/Å²) | Electronic steps |
| --- | --- | --- | --- | --- | --- |
| 1 | Cl 1 | 0.0162 −0.0118 −0.0002 | 1.07 | 5.588 | 11 |
| 2 | Cl 1 | 0.0045 0.0091 0.0172 | 1.25 | 6.296 | 11 |
| 3 | Cl 1 | −0.0005 −0.0128 0.0154 | 1.53 | 7.805 | 11 |
| 4 | Cl 4 | 0.0162 −0.0118 −0.0002 | 0.86 | 4.601 | 11 |
| 5 | Cl 4 | 0.0045 0.0091 0.0172 | 0.75 | 3.700 | 11 |
| 6 | Cl 4 | −0.0005 −0.0128 0.0154 | 0.90 | 4.567 | 11 |
| 7 | Cl 7 | 0.0162 −0.0118 −0.0002 | 1.65 | 7.928 | 12 |
| 8 | Cl 7 | 0.0045 0.0091 0.0172 | 2.39 | 11.581 | 12 |
| 9 | Cl 7 | −0.0005 −0.0128 0.0154 | 1.16 | 5.539 | 11 |
| 10 | Cl 13 | 0.0162 −0.0118 −0.0002 | 2.13 | 10.626 | 11 |
| 11 | Cl 13 | 0.0045 0.0091 0.0172 | 0.89 | 4.246 | 11 |
| 12 | Cl 13 | −0.0005 −0.0128 0.0154 | 1.63 | 8.208 | 12 |
| 13 | Cl 19 | 0.0162 −0.0118 −0.0002 | 0.69 | 3.474 | 11 |
| 14 | Cl 19 | 0.0045 0.0091 0.0172 | 0.54 | 2.827 | 11 |
| 15 | Cl 19 | −0.0005 −0.0128 0.0154 | 1.72 | 9.107 | 11 |
| 16 | Pd 31 | 0.0162 −0.0118 −0.0002 | 1.91 | 9.506 | 11 |
| 17 | Pd 31 | 0.0045 0.0091 0.0172 | 2.98 | 14.867 | 11 |
| 18 | Pd 31 | −0.0005 −0.0128 0.0154 | 3.68 | 18.417 | 11 |
| 19 | Pd 34 | 0.0162 −0.0118 −0.0002 | 2.84 | 13.849 | 11 |
| 20 | Pd 34 | 0.0045 0.0091 0.0172 | 2.86 | 14.146 | 11 |
| 21 | Pd 34 | −0.0005 −0.0128 0.0154 | 2.69 | 13.164 | 11 |
| 22 | Pd 37 | 0.0162 −0.0118 −0.0002 | 3.27 | 16.368 | 11 |
| 23 | Pd 37 | 0.0045 0.0091 0.0172 | 1.17 | 5.845 | 11 |
| 24 | Pd 37 | −0.0005 −0.0128 0.0154 | 2.70 | 13.475 | 11 |
| 25 | Tl 43 | 0.0162 −0.0118 −0.0002 | 0.24 | 1.311 | 11 |
| 26 | Tl 43 | 0.0045 0.0091 0.0172 | 0.31 | 1.471 | 11 |
| 27 | Tl 43 | −0.0005 −0.0128 0.0154 | 0.24 | 1.259 | 11 |
| 28 | Cl 1 | −0.0162 0.0118 0.0002 | 1.11 | 5.366 | 12 |
| 29 | Cl 1 | −0.0045 −0.0091 −0.0172 | 1.21 | 6.064 | 11 |
| 30 | Cl 1 | 0.0005 0.0128 −0.0154 | 1.54 | 7.524 | 11 |
| 31 | Cl 4 | −0.0162 0.0118 0.0002 | 0.97 | 4.491 | 11 |
| 32 | Cl 4 | −0.0045 −0.0091 −0.0172 | 0.75 | 3.778 | 11 |
| 33 | Cl 4 | 0.0005 0.0128 −0.0154 | 0.94 | 4.649 | 11 |
| 34 | Cl 7 | −0.0162 0.0118 0.0002 | 1.57 | 8.168 | 11 |
| 35 | Cl 7 | −0.0045 −0.0091 −0.0172 | 2.20 | 11.351 | 11 |
| 36 | Cl 7 | 0.0005 0.0128 −0.0154 | 1.04 | 5.536 | 11 |
| 37 | Cl 13 | −0.0162 0.0118 0.0002 | 1.99 | 10.010 | 11 |
| 38 | Cl 13 | −0.0045 −0.0091 −0.0172 | 0.79 | 4.214 | 12 |
| 39 | Cl 13 | 0.0005 0.0128 −0.0154 | 1.58 | 7.903 | 11 |
| 40 | Cl 19 | −0.0162 0.0118 0.0002 | 0.69 | 3.426 | 11 |
| 41 | Cl 19 | −0.0045 −0.0091 −0.0172 | 0.58 | 2.775 | 11 |
| 42 | Cl 19 | 0.0005 0.0128 −0.0154 | 1.77 | 8.400 | 12 |
| 43 | Pd 34 | −0.0162 0.0118 0.0002 | 2.71 | 13.872 | 11 |
| 44 | Pd 34 | −0.0045 −0.0091 −0.0172 | 2.81 | 14.202 | 11 |
| 45 | Pd 34 | 0.0005 0.0128 −0.0154 | 2.56 | 13.087 | 11 |
| 46 | Tl 43 | −0.0162 0.0118 0.0002 | 0.28 | 1.296 | 11 |
| 47 | Tl 43 | −0.0045 −0.0091 −0.0172 | 0.28 | 1.491 | 11 |
| 48 | Tl 43 | 0.0005 0.0128 −0.0154 | 0.26 | 1.254 | 11 |
| 49 | Pd 31 | −0.0162 0.0118 0.0002 | 1.90 | 9.492 | 11 |
| 50 | Pd 31 | −0.0045 −0.0091 −0.0172 | 2.98 | 14.858 | 11 |
| 51 | Pd 31 | 0.0005 0.0128 −0.0154 | 3.69 | 18.410 | 12 |
| 52 | Pd 37 | −0.0162 0.0118 0.0002 | 3.27 | 16.364 | 11 |
| 53 | Pd 37 | −0.0045 −0.0091 −0.0172 | 1.17 | 5.839 | 11 |
| 54 | Pd 37 | 0.0005 0.0128 −0.0154 | 2.71 | 13.481 | 11 |

## The run that the report quotes

```
DAV:   5    -0.780511836884E+03    0.11960E-01   -0.33180E-02  7360   0.145E+00    0.542E-01
DAV:   6    -0.780512104457E+03   -0.26757E-03   -0.14345E-02  8600   0.407E-01    0.113E-01
DAV:   7    -0.780512181876E+03   -0.77419E-04   -0.82580E-04  8888   0.126E-01    0.535E-02
DAV:   8    -0.780512197521E+03   -0.15645E-04   -0.10280E-04  7640   0.600E-02    0.329E-02
DAV:   9    -0.780512196553E+03    0.96751E-06   -0.18692E-05  7000   0.278E-02    0.149E-02
DAV:  10    -0.780512190915E+03    0.56380E-05   -0.43848E-06  4080   0.156E-02    0.488E-03
DAV:  11    -0.780512189774E+03    0.11412E-05   -0.25876E-06  3112   0.959E-03
   1 F= -.78051219E+03 E0= -.78051219E+03  d E =-.791056E-30
```

```
  FREE ENERGIE OF THE ION-ELECTRON SYSTEM (eV)
  ---------------------------------------------------
  free  energy   TOTEN  =      -780.51218977 eV

  energy  without entropy=     -780.51218977  energy(sigma->0) =     -780.51218977
 POSITION                                       TOTAL-FORCE (eV/Angst)
 -----------------------------------------------------------------------------------
      8.89924     -5.13647      4.23729         0.002506      0.000575     -0.000466
      6.70588     -6.51545     13.47588         0.001773      0.002828      0.000898
      2.36113     -5.24375      4.19968         0.001290     -0.002230     -0.000228
      9.11319     -5.29048      7.53460         0.001512     -0.001128      0.000552
      6.91983     -6.66945     16.77319         0.002225     -0.002071      0.000489
      2.57508     -5.39775      7.49700         0.002412     -0.001839      0.000337
      3.95190      0.77819      7.35762        -0.002987      0.000525     -0.003166
      7.73284    -11.68039      7.11438        -0.005234      0.000180     -0.004405
      5.84237     -5.45110      7.23600        -0.002769      0.000038     -0.003171
      1.46678     -3.48221     10.89617        -0.076293      0.011305      0.051890
      8.00490     -3.37493     10.93378        -0.001836      0.001596     -0.000801
      3.66015     -2.10323      1.65758        -0.001413      0.001657     -0.000925
      3.44868     -6.67381     13.27282        -0.002476      0.000413     -0.004283
      9.98680     -6.56653     13.31042        -0.001957     -0.001574     -0.002408
      5.64204     -5.29483      4.03423        -0.002247     -0.000690     -0.002980
      7.13130     -2.09888      5.15796        -0.055843      0.013794      0.030451
      4.93793     -3.47785     14.39654         0.002246      0.000593      0.002827
      0.59318     -2.20615      5.12035         0.002110      0.000591      0.001564
      5.54413     -2.34114      8.17417         0.000256     -0.001471      0.001182
      3.35076     -3.72012     17.41276        -0.000736     -0.001670      0.003855
      7.43459     -8.57043      8.05255        -0.001379     -0.001121      0.002172
      6.62808     -9.55088     11.07316        -0.098063      0.016203     -0.049351
      4.73761     -3.32159     11.19477         0.002404      0.000131      0.002918
      2.84714      2.90770     11.31639         0.003054      0.000353      0.004099
      5.03585     -6.43154     10.25660         0.001303      0.001558     -0.002693
      3.14538     -0.20225     10.37822         0.000811      0.001937     -0.002066
      7.22921     -5.05257      1.01802         0.000825      0.001355     -0.002984
      1.68073     -3.63621     14.19348        -0.064463      0.013837     -0.033786
      8.21885     -3.52894     14.23109        -0.000841      0.001783     -0.000350
      3.87410     -2.25724      4.95490        -0.001427      0.001620     -0.000513
      7.18046    -10.61563      9.09377         0.009094     -0.003462      0.003698
      5.28999     -4.38634      9.21539         0.000044     -0.000272      0.000169
      3.39952      1.84295      9.33700         0.000024      0.000255     -0.000414
      8.36793     -9.62498     12.54148         0.297740     -0.056532     -0.006387
      6.49364     -3.40744     12.66293        -0.003001      0.002606     -0.002251
      2.14889     -2.13574      3.38674        -0.003030      0.002513     -0.001247
      7.33190     -6.81150      4.53529         0.000311      0.000799      0.000273
      5.44144     -0.58221      4.65690        -0.011492     -0.002282      0.009306
      3.24807     -1.96119     13.89549        -0.003536     -0.000050      0.000597
      2.19587      0.86404      5.88946         0.001753     -0.001155      0.001489
      8.43109     -6.63694     15.04404         0.003656     -0.002026      0.001453
      4.08634     -5.36525      5.76784         0.001485     -0.002413      0.002538
      1.69981     -6.69509     10.37949         0.000154      0.001904      0.001075
      8.23793     -6.58781     10.41710         0.002528      0.000598     -0.001187
      6.34746     -0.35853     10.53872        -0.000014     -0.000765      0.000306
      8.88016     -2.07760      8.05128         0.002711      0.000271      0.000021
      4.23251     -8.41416      7.89206        -0.001598      0.000909     -0.000534
      2.34204     -2.18487      8.01367        -0.001593      0.000024      0.002435
 -----------------------------------------------------------------------------------
    total drift:                                0.000385      0.000107      0.000360
```

## Frequencies at the wave vectors that the supercell holds, in THz

(−0.333, −0.333, −0.333): 0.85 0.88 0.98 1.08 1.24 1.39 1.49 1.70 1.91 1.96 2.09 2.22 2.25 2.45 2.62 2.78 3.00 3.16 3.22 3.27 3.50 3.72 4.01 4.35 4.39 4.45 4.85 4.88 4.94 5.13 5.34 5.59 7.49 7.74 7.80 8.42 8.46 8.69 8.79 8.95 9.35 9.50 9.84 9.87 9.89 10.00 10.22 10.32

Further known sources of error: the phonons' missing dipole–dipole term; the cell's limited size.
